# Phonons of CsSr2Cl5 in DFT: Cs6SrCaEuHg2PbCl18

Calculated with VASP (r²SCAN+rVV10) and phonopy.

## The displacements

| Run | Atom | Displacement (Å) | Energy above the undisplaced cell (meV) | Restoring force over displacement (eV/Å²) | Electronic steps |
| --- | --- | --- | --- | --- | --- |
| 1 | Cl 1 | 0.0151 0.0131 −0.0000 | 0.66 | 3.142 | 8 |
| 2 | Cl 1 | −0.0151 0.0131 0.0000 | 0.60 | 3.381 | 10 |
| 3 | Cl 1 | −0.0001 0.0000 0.0200 | 0.45 | 1.987 | 10 |
| 4 | Cl 9 | 0.0151 0.0131 −0.0000 | 0.50 | 2.238 | 10 |
| 5 | Cl 9 | −0.0151 0.0131 0.0000 | 0.76 | 3.240 | 10 |
| 6 | Cl 9 | −0.0001 0.0000 0.0200 | 0.60 | 3.020 | 8 |
| 7 | Cl 17 | 0.0151 0.0131 −0.0000 | 0.46 | 2.570 | 8 |
| 8 | Cl 17 | −0.0151 0.0131 0.0000 | 0.83 | 3.447 | 10 |
| 9 | Cl 17 | −0.0001 0.0000 0.0200 | 0.74 | 3.193 | 8 |
| 10 | Cl 25 | 0.0151 0.0131 −0.0000 | 0.59 | 2.986 | 10 |
| 11 | Cl 25 | −0.0151 0.0131 0.0000 | 0.66 | 3.000 | 8 |
| 12 | Cl 25 | −0.0001 0.0000 0.0200 | 0.46 | 3.574 | 10 |
| 13 | Cl 33 | 0.0151 0.0131 −0.0000 | 0.64 | 3.239 | 10 |
| 14 | Cl 33 | −0.0151 0.0131 0.0000 | 0.85 | 4.386 | 10 |
| 15 | Cl 33 | −0.0001 0.0000 0.0200 | 0.39 | 3.171 | 8 |
| 16 | Sr 41 | 0.0151 0.0131 −0.0000 | 0.88 | 5.108 | 10 |
| 17 | Sr 41 | −0.0151 0.0131 0.0000 | 0.62 | 3.664 | 10 |
| 18 | Sr 41 | −0.0001 0.0000 0.0200 | 1.22 | 4.798 | 10 |
| 19 | Sr 49 | 0.0151 0.0131 −0.0000 | 1.10 | 5.562 | 10 |
| 20 | Sr 49 | −0.0151 0.0131 0.0000 | 1.08 | 4.879 | 10 |
| 21 | Sr 49 | −0.0001 0.0000 0.0200 | 0.95 | 4.648 | 10 |
| 22 | Cs 57 | 0.0151 0.0131 −0.0000 | 0.38 | 2.215 | 8 |
| 23 | Cs 57 | −0.0151 0.0131 0.0000 | 0.45 | 2.901 | 10 |
| 24 | Cs 57 | −0.0001 0.0000 0.0200 | 0.54 | 2.074 | 10 |
| 25 | Cl 1 | −0.0151 −0.0131 0.0000 | 0.60 | 3.135 | 10 |
| 26 | Cl 1 | 0.0151 −0.0131 −0.0000 | 0.73 | 3.300 | 10 |
| 27 | Cl 1 | 0.0001 0.0000 −0.0200 | 0.38 | 2.135 | 10 |
| 28 | Cl 9 | −0.0151 −0.0131 0.0000 | 0.38 | 2.171 | 8 |
| 29 | Cl 9 | 0.0151 −0.0131 −0.0000 | 0.53 | 3.237 | 10 |
| 30 | Cl 9 | 0.0001 0.0000 −0.0200 | 0.60 | 3.013 | 10 |
| 31 | Cl 17 | −0.0151 −0.0131 0.0000 | 0.55 | 2.528 | 8 |
| 32 | Cl 17 | 0.0151 −0.0131 −0.0000 | 0.57 | 3.588 | 10 |
| 33 | Cl 17 | 0.0001 0.0000 −0.0200 | 0.55 | 3.299 | 10 |
| 34 | Cl 25 | −0.0151 −0.0131 0.0000 | 0.62 | 3.051 | 10 |
| 35 | Cl 25 | 0.0151 −0.0131 −0.0000 | 0.55 | 3.050 | 10 |
| 36 | Cl 25 | 0.0001 0.0000 −0.0200 | 0.96 | 3.568 | 10 |
| 37 | Cl 33 | −0.0151 −0.0131 0.0000 | 0.63 | 3.092 | 8 |
| 38 | Cl 33 | 0.0151 −0.0131 −0.0000 | 0.89 | 4.294 | 10 |
| 39 | Cl 33 | 0.0001 0.0000 −0.0200 | 0.84 | 3.011 | 8 |
| 40 | Sr 41 | −0.0151 −0.0131 0.0000 | 1.15 | 5.079 | 8 |
| 41 | Sr 41 | 0.0151 −0.0131 −0.0000 | 0.84 | 3.660 | 8 |
| 42 | Sr 41 | 0.0001 0.0000 −0.0200 | 0.71 | 4.811 | 10 |
| 43 | Sr 49 | −0.0151 −0.0131 0.0000 | 1.12 | 5.570 | 8 |
| 44 | Sr 49 | 0.0151 −0.0131 −0.0000 | 0.87 | 4.872 | 8 |
| 45 | Sr 49 | 0.0001 0.0000 −0.0200 | 0.90 | 4.597 | 8 |
| 46 | Cs 57 | −0.0151 −0.0131 0.0000 | 0.51 | 2.246 | 10 |
| 47 | Cs 57 | 0.0151 −0.0131 −0.0000 | 0.71 | 2.915 | 8 |
| 48 | Cs 57 | 0.0001 0.0000 −0.0200 | 0.28 | 2.052 | 8 |

## The run that the report quotes

```
DAV:   4    -0.930767010766E+03   -0.85783E-03   -0.77982E-03   888   0.208E-01    0.815E-01
DAV:   5    -0.930767065661E+03   -0.54895E-04   -0.12328E-03   928   0.753E-02    0.160E-01
DAV:   6    -0.930767111719E+03   -0.46057E-04   -0.15174E-04   760   0.278E-02    0.732E-02
DAV:   7    -0.930767136207E+03   -0.24488E-04   -0.43730E-05   808   0.134E-02    0.361E-02
DAV:   8    -0.930767133773E+03    0.24336E-05   -0.32231E-06   504   0.454E-03    0.693E-03
DAV:   9    -0.930767130424E+03    0.33496E-05   -0.24401E-06   472   0.398E-03    0.179E-03
DAV:  10    -0.930767130432E+03   -0.78435E-08   -0.10550E-06   424   0.299E-03
   1 F= -.93076713E+03 E0= -.93076713E+03  d E =-.397480E-11
```

```
  FREE ENERGIE OF THE ION-ELECTRON SYSTEM (eV)
  ---------------------------------------------------
  free  energy   TOTEN  =      -930.76713043 eV

  energy  without entropy=     -930.76713043  energy(sigma->0) =     -930.76713043
 POSITION                                       TOTAL-FORCE (eV/Angst)
 -----------------------------------------------------------------------------------
     -4.96811     10.55483     11.77140        -0.004763      0.001215     -0.002309
      4.19699     10.55483     11.77004        -0.001216      0.001107     -0.002092
      4.89993      5.36617      0.91163         0.002205     -0.001046      0.004163
     -4.26516      5.36617      0.91298         0.004225     -0.001251      0.003797
      4.86585      6.57458      7.25314         0.004065      0.001021      0.000795
     -4.29925      6.57458      7.25450         0.002411      0.001017      0.000390
     -4.93402      9.34643      5.42989        -0.002309     -0.000844     -0.001916
      4.23107      9.34643      5.42853        -0.003917     -0.000759     -0.002138
     -1.93273     13.22030     10.33585         0.009343     -0.011285     -0.011194
     -1.93273      5.25980     10.33585         0.001709     -0.006823     -0.000538
      1.86456      2.70070      2.34717        -0.001708      0.006188      0.000874
      1.86456     10.66121      2.34717        -0.002072      0.006345      0.003927
     -7.33462      9.24005      8.69004        -0.001884     -0.006213     -0.001995
      1.83047      9.24005      8.68868        -0.000844     -0.005583     -0.005860
      7.26645      6.68095      3.99298         0.001896      0.004669      0.001945
     -1.89864      6.68095      3.99434         0.001609      0.006833      0.001050
     -2.03361      9.44909      9.08322         0.006800     -0.001678     -0.012962
      7.13149      9.44909      9.08186         0.006057     -0.003762     -0.006919
      1.96543      6.47191      3.59981        -0.005873      0.004036      0.006209
     -7.19966      6.47191      3.60117        -0.005919      0.002079      0.008193
      1.93135      5.46884      9.94132        -0.005861     -0.004100      0.004386
      1.93135     13.42934      9.94132        -0.013478     -0.009313     -0.004862
     -1.99952     10.45216      2.74170         0.006398      0.004039     -0.001062
     -1.99952      2.49166      2.74170         0.005842      0.003645     -0.004152
     -1.94982      8.37192     12.64839         0.000488     -0.003766      0.014433
      7.21528      8.37192     12.64703         0.002022     -0.000980      0.013736
      1.88164      7.54908      0.03464        -0.001357      0.000367     -0.011300
     -7.28345      7.54908      0.03599        -0.001973      0.003156     -0.010736
      1.84756      4.39167      6.37615        -0.001642     -0.001875     -0.013005
      1.84756     12.35218      6.37615         0.008204     -0.000834     -0.028653
     -1.91573     11.52933      6.30687        -0.011066      0.003375     -0.007369
     -1.91573      3.56883      6.30687         0.001668      0.001749      0.012082
     -0.40827     14.62757      7.59091        -0.000854      0.002116      0.005167
     -0.40827      6.66707      7.59091        -0.000824      0.001318      0.009848
      0.34009      1.29343      5.09212         0.000923     -0.001820     -0.010935
      0.34009      9.25393      5.09212        -0.000134      0.002991     -0.007995
      0.30601      2.68682     11.43363         0.000621      0.001263     -0.011986
      0.30601     10.64732     11.43363        -0.001185      0.004555     -0.023369
     -0.37418     13.23418      1.24940        -0.000471      0.000377      0.016316
     -0.37418      5.27368      1.24940        -0.000618     -0.001063      0.012676
     -0.04915     11.71315      8.56756         0.003623      0.011960      0.083206
     -0.04926      3.75264      8.58756         0.000892      0.009818     -0.011472
     -0.01892      4.20786      4.09546        -0.000811     -0.009640      0.012132
     -0.01892     12.16836      4.09546        -0.000685     -0.007855     -0.003396
     -0.05300      7.73290     10.43697        -0.000821      0.017752      0.015864
     -0.05300     15.69340     10.43697        -0.000832      0.001425      0.015909
     -0.01517      8.18811      2.24605         0.000843     -0.009455     -0.018954
     -0.01517      0.22761      2.24605         0.000646     -0.009817     -0.016335
     -2.30529     11.40564     12.59697         0.010875     -0.002263     -0.010542
     -2.30529      3.44514     12.59697         0.002296     -0.003709     -0.001466
      2.23712      4.51536      0.08605        -0.002447      0.003912     -0.000109
      2.23712     12.47587      0.08605        -0.009111     -0.000020     -0.007758
      2.20303      7.42539      6.42757        -0.002089     -0.005459      0.002797
     -6.96206      7.42539      6.42892        -0.001037      0.002602      0.002339
     -2.27121      8.49561      6.25546        -0.000018     -0.004344      0.001151
      6.89389      8.49561      6.25410         0.001888      0.005525     -0.000737
     -4.71340     11.45652      8.45104        -0.002581      0.007594     -0.002682
      4.45169     11.45652      8.44968        -0.001654      0.007302     -0.002443
      4.64523      4.46448      4.23199         0.000177     -0.006745      0.004103
     -4.51986      4.46448      4.23335         0.003955     -0.007507      0.004324
      4.61115      7.47627     10.57350         0.003133      0.006621      0.006616
     -4.55395      7.47627     10.57486         0.001508      0.007112      0.006053
     -4.67932      8.44473      2.10952        -0.001980     -0.007671     -0.007676
      4.48577      8.44473      2.10817        -0.002292     -0.007602     -0.007566
 -----------------------------------------------------------------------------------
    total drift:                               -0.000034      0.000079      0.000070
```

## Frequencies at the wave vectors that the supercell holds, in THz

(0.500, 0.500, 0.000): 1.20 1.20 1.40 1.40 1.49 1.49 1.50 1.50 1.58 1.58 1.61 1.61 1.91 1.91 2.07 2.07 2.13 2.13 2.21 2.21 2.23 2.23 2.33 2.33 2.62 2.62 2.69 2.69 2.83 2.83 2.89 2.89 2.99 2.99 3.15 3.15 3.23 3.23 3.26 3.26 3.41 3.41 3.57 3.57 3.65 3.65 3.79 3.79 4.00 4.00 4.08 4.08 4.15 4.15 4.36 4.36 4.43 4.43 4.52 4.52 4.64 4.64 4.75 4.75 4.77 4.77 4.83 4.83 4.92 4.92 5.05 5.05 5.17 5.17 5.43 5.43 5.50 5.50 5.65 5.65 5.66 5.66 5.89 5.89 5.96 5.96 6.11 6.11 6.19 6.19 6.27 6.27 6.46 6.46 6.59 6.59

Further known sources of error: the phonons' missing dipole–dipole term.
